# Optical properties: Ti2Sn3S7O28, polymorph S9

The nominal charges in Ti2Sn3S7O28 are Ti +4, Sn +2, S +6 and O -2.

Optical properties of Ti2Sn3S7O28 in polymorph S9
Structure: S9 (P1), 40 atoms
Method: independent electrons in r²SCAN+rVV10, shifted by 0.99 eV to HSE06's gap
Left out: excitons, local fields (not in the ±; a field response has them), transitions that need a phonon, spin–orbit coupling in the spectrum, bands over 25 eV up
Not in the ±: HSE06's gap may not have fully settled, as a run with more cycles gives a slightly different one


VASP, static dielectric tensor before the shift
     E(ev)        X           Y           Z          XY          YZ          ZX
    0.000000    3.325131    3.275682    3.427321   -0.006568   -0.051656    0.030532

VASP, HSE06's levels at the band edges (eV)
 k-point    10 :       0.0000    0.5000    0.5000
  band No.  band energies     occupation
    137       1.3247      2.00000
    138       1.4980      2.00000
    139       4.8820      0.00000
    140       5.3397      0.00000
 k-point     4 :       0.0000    0.5000    0.0000
  band No.  band energies     occupation
    137       1.3992      2.00000
    138       1.4315      2.00000
    139       4.8814      0.00000
    140       5.3455      0.00000

Direct transitions in r²SCAN+rVV10, with oscillator strengths f along x, y, z
lowest: 2.398 eV at (0, 0.333, 0.5), (O p 59% and Sn s 27%) → (Ti d 90%), f = 0.0011, 0.0113, 0.0011
lowest with f ≥ 0.05: 2.532 eV at (0, 0.333, 0), (O p 53%, Sn s 27% and Sn p 13%) → (Ti d 90%), f = 0.0029, 0.0614, 0.0016

First and highest prominent peaks of the mean ε₂ below 13 eV
4.10 eV: 0.35, O p → Ti d 33% and O p → O p 18%
6.44 eV: 3.51, O p → Ti d 41% and O p → O p 16%
7.36 eV: 3.69, O p → Ti d 30% and O p → Sn p 18%

Highest prominent peak of the loss function below 25 eV
15.5 eV: 0.53
at the end of that range it is higher, 1.31, so that peak isn't the main loss
the last 2 eV aren't reliable (no local fields, and the bands are running out)

Colour of daylight after 10 µm (CIELAB)
after the shift: L* 100, a* 0, b* 0
with no shift: L* 95, a* -7, b* 91

Values (± is the change between k-meshes, and at least the last digit)
Gap in r²SCAN+rVV10 (eV): 2.40
Gap in HSE06 (eV): 3.38 ± 0.01
Least direct gap after the shift (eV): 3.38 ± 0.01
Gap in HSE06 with r²SCAN's spin–orbit change (eV): 3.38 ± 0.01
Mean electronic permittivity after the shift: 3.09 ± 0.01
Most that the missing bands could add to it, by the sum rule: 0.52
Mean permittivity with no shift: 3.34
Mean index at 589 nm: 1.799 ± 0.001
Birefringence at 589 nm without local fields: 0.050 ± 0.001
Abbe number: 25 ± 1
Energy at which absorption first reaches 1 per µm (eV): 3.54 ± 0.02
Absorption 0.5 eV above the least direct gap (1/µm): 0.6 ± 0.4
Exciton's radius in the hydrogen model (Å): 0.7 (under the model's least radius, 8; binding: no value)
Ideal solar efficiency of a 500 nm film (%): 0.9 ± 0.1
Solar limit of a perfect absorber with the same gap (%): 1.8 ± 0.1



Wall time and hardware
Rough PBE steps, only to start the orbitals (for the spectrum), in VASP at 600 eV, 40 atoms of S9 (P1), 12 k-points, 174 bands: 297 s on 16 CPU cores (AMD EPYC)
r²SCAN+rVV10, self-consistent (for the spectrum), in VASP at 600 eV, 40 atoms of S9 (P1), 12 k-points, 174 bands: 503 s on 16 CPU cores (AMD EPYC)
r²SCAN+rVV10, dielectric function at the held density (for the spectrum), in VASP at 600 eV, 40 atoms of S9 (P1), 6 k-points, 304 bands: 309 s on 16 CPU cores (AMD EPYC)
r²SCAN+rVV10, dielectric function at the held density (for the spectrum), in VASP at 600 eV, 40 atoms of S9 (P1), 16 k-points, 304 bands: 695 s on 16 CPU cores (AMD EPYC)
r²SCAN+rVV10, dipoles at single k-points at the held density (for the spectrum), in VASP at 600 eV, 40 atoms of S9 (P1), 3 k-points, 192 bands: 152 s on 16 CPU cores (AMD EPYC)
Rough PBE steps, only to start the orbitals (for HSE06's gap), in VASP at 500 eV, 40 atoms of S9 (P1), 12 k-points, 174 bands: 203 s on 16 CPU cores (AMD EPYC)
r²SCAN, self-consistent (for HSE06's gap), in VASP at 500 eV, 40 atoms of S9 (P1), 12 k-points, 174 bands: 254 s on 16 CPU cores (AMD EPYC)
r²SCAN, continued with the band edges' points (for HSE06's gap), in VASP at 500 eV, 40 atoms of S9 (P1), 14 k-points, 174 bands: 303 s on 16 CPU cores (AMD EPYC)
HSE06, self-consistent from converged r²SCAN orbitals (for HSE06's gap), in VASP at 500 eV, 40 atoms of S9 (P1), 14 k-points, 152 bands: 8475 s on 16 CPU cores (AMD EPYC)
Rough PBE steps, only to start the orbitals (for the error bar of HSE06's gap), in VASP at 500 eV, 40 atoms of S9 (P1), 4 k-points, 176 bands: 85 s on 16 CPU cores (Intel(R) Xeon(R) Processor)
r²SCAN, self-consistent (for the error bar of HSE06's gap), in VASP at 500 eV, 40 atoms of S9 (P1), 4 k-points, 176 bands: 128 s on 16 CPU cores (Intel(R) Xeon(R) Processor)
r²SCAN, continued with the band edges' points (for the error bar of HSE06's gap), in VASP at 500 eV, 40 atoms of S9 (P1), 6 k-points, 174 bands: 195 s on 16 CPU cores (Intel(R) Xeon(R) Processor)
HSE06, self-consistent from converged r²SCAN orbitals (for the error bar of HSE06's gap), in VASP at 500 eV, 40 atoms of S9 (P1), 6 k-points, 152 bands: 1507 s on 16 CPU cores (Intel(R) Xeon(R) Processor)
Rough PBE steps, only to start the orbitals (for the spin–orbit change), in VASP at 500 eV, 40 atoms of S9 (P1), 4 k-points, 176 bands: 77 s on 16 CPU cores (Intel(R) Xeon(R) Processor)
r²SCAN, self-consistent (for the spin–orbit change), in VASP at 500 eV, 40 atoms of S9 (P1), 4 k-points, 176 bands: 94 s on 16 CPU cores (Intel(R) Xeon(R) Processor)
r²SCAN, continued with the band edges' points (for the spin–orbit change), in VASP at 500 eV, 40 atoms of S9 (P1), 6 k-points, 174 bands: 133 s on 16 CPU cores (Intel(R) Xeon(R) Processor)
Rough PBE steps, only to start the orbitals of spinors (for the spin–orbit change), in VASP at 500 eV, 40 atoms of S9 (P1), 6 k-points, 348 bands: 549 s on 16 CPU cores (Intel(R) Xeon(R) Processor)
r²SCAN with spin–orbit coupling, self-consistent (for the spin–orbit change), in VASP at 500 eV, 40 atoms of S9 (P1), 6 k-points, 348 bands: 834 s on 16 CPU cores (Intel(R) Xeon(R) Processor)
r²SCAN with spin–orbit coupling, continued with the band edges' points (for the spin–orbit change), in VASP at 500 eV, 40 atoms of S9 (P1), 8 k-points, 348 bands: 651 s on 16 CPU cores (Intel(R) Xeon(R) Processor)

Further known sources of error: the limited number of empty bands; the electrons' incomplete convergence.
